# Local structure and the atoms' vibrations: YScAl16Hg2O28, polymorph F3

The nominal charges in YScAl16Hg2O28 are Y +3, Sc +3, Al +3, Hg +1 and O -2.

Local structure and the atoms' vibrations of polymorph F3: near contacts, from the learned potential's harmonic phonons
Polymorph F3's values are those of ordering F3-1 (P1, 48 atoms) alone. It stands for 100% of the weight at 300 K, which is its own and that of any other orderings that weren't calculated and are assigned to it. It is periodic, so disorder among the sites isn't included.
| Pair | Contacts in the primitive cell | Mean length (Å) | Static variance (Å²) | Thermal σ² at 20 K (Å²) | At 300 K | Range of lengths (Å) | Range of σ² at 300 K |
| --- | --- | --- | --- | --- | --- | --- | --- |
| Al–O | 87 | 1.882 | 0.0106 | 0.0031 | 0.0041 | 1.731 to 2.182 | 0.0023 to 0.0106 |
| Sc–O | 5 | 2.113 | 0.0100 | 0.0032 | 0.0045 | 2.017 to 2.257 | 0.0034 to 0.0061 |
| Y–O | 6 | 2.354 | 0.0046 | 0.0033 | 0.0058 | 2.250 to 2.455 | 0.0050 to 0.0072 |
| Hg–O | 2 | 2.071 | 0.0010 | 0.0021 | 0.0030 | 2.040 to 2.102 | 0.0029 to 0.0031 |

The atoms' vibrations in F3, where β is the reduced partition function ratio for a nominal isotope one unit heavier than the element's mean mass
| Element | Kinetic energy at 300 K (meV) | Mean force constant (N/m) | 1000 ln β per mass unit at 300 K | At 600 K |
| --- | --- | --- | --- | --- |
| O | 58.84 | 294 | 45.66 | 12.67 |
| Al | 54.63 | 386 | 21.92 | 6.02 |
| Sc | 45.91 | 274 | 6.00 | 1.58 |
| Y | 41.57 | 205 | 1.20 | 0.31 |
| Hg | 39.46 | 115 | 0.13 | 0.03 |

Limits and warnings
The motion is harmonic, so the peaks are symmetric. These values have no error bar of their own.
No separate long-range electric term is added to the phonons, so the splitting of longitudinal from transverse optical modes is missing at Γ and rough near it.
Neutrons are strongly absorbed by natural Hg, and that absorption is left out.

Wall time and hardware
The phonons, the pair distributions and the neutron spectra together, in the learned potential, for F3 (48 atoms in the cell): 135 s on one H100 and 20 CPU cores, both shared with up to five other calculations.
